# A search under pressure: KRbAgSn3F9

DFT here is VASP in r²SCAN+rVV10.

P1 at 2 GPa, as DFT relaxed it:
P-1; a 7.471, b 7.678, c 10.276, α 81.7, β 72.1, γ 61.4
K 2i 0.792 0.430 0.918
Rb 2i 0.782 0.932 0.899
Ag 2i 0.383 0.414 0.465
Sn 2i 0.017 0.755 0.503
Sn 2i 0.640 0.617 0.269
Sn 2i 0.382 0.857 0.731
F 2i 0.040 0.023 0.375
F 2i 0.829 0.642 0.092
F 2i 0.101 0.063 0.833
F 2i 0.259 0.117 0.545
F 2i 0.460 0.770 0.909
F 2i 0.417 0.667 0.182
F 2i 0.510 0.937 0.256
F 2i 0.874 0.663 0.686
F 2i 0.794 0.327 0.178
Rb has 10 F at 2.72–3.16 Å; K has 8 F at 2.52–3.00 Å; Ag has 3 F at 2.79–3.27 Å; Sn has 4 F at 1.98–2.32 Å; Ag–Sn contacts of 2.64–2.67 Å.

VASP's OSZICAR for P1 at 2 GPa, and the stress from its OUTCAR, to which the script adds a correction for the finite basis (the Pulay stress):
       N       E                     dE             d eps       ncg     rms          rms(c)
DAV:   1    -0.358520567645E+03   -0.35852E+03   -0.25670E+01 17056   0.668E+01    0.900E+01
DAV:   2    -0.357179544769E+03    0.13410E+01   -0.60519E+00 17480   0.481E+01    0.584E+01
DAV:   3    -0.357338536986E+03   -0.15899E+00   -0.22980E+00 18360   0.166E+01    0.374E+00
DAV:   4    -0.357224785853E+03    0.11375E+00   -0.88398E-01 17696   0.159E+01    0.685E+00
DAV:   5    -0.357234018580E+03   -0.92327E-02   -0.12565E-01 18440   0.325E+00    0.583E+00
DAV:   6    -0.357237539112E+03   -0.35205E-02   -0.43549E-02 18512   0.159E+00    0.772E+00
DAV:   7    -0.357237762735E+03   -0.22362E-03   -0.18642E-02 18512   0.100E+00    0.389E+00
DAV:   8    -0.357237899199E+03   -0.13646E-03   -0.56686E-03 18504   0.450E-01    0.259E+00
DAV:   9    -0.357237870103E+03    0.29095E-04   -0.30247E-03 18512   0.404E-01    0.475E-01
DAV:  10    -0.357238002288E+03   -0.13218E-03   -0.14867E-03 18512   0.233E-01    0.250E-02
DAV:  11    -0.357238114298E+03   -0.11201E-03   -0.90947E-04 18104   0.183E-01    0.473E-02
DAV:  12    -0.357238187987E+03   -0.73688E-04   -0.57679E-04 13832   0.126E-01    0.213E-01
DAV:  13    -0.357238234463E+03   -0.46476E-04   -0.38267E-04 12832   0.119E-01    0.148E-01
DAV:  14    -0.357238264205E+03   -0.29742E-04   -0.24136E-04 11888   0.847E-02    0.108E-02
DAV:  15    -0.357238281517E+03   -0.17312E-04   -0.15981E-04 11480   0.791E-02    0.321E-03
DAV:  16    -0.357238292488E+03   -0.10970E-04   -0.98055E-05 10472   0.578E-02    0.278E-02
DAV:  17    -0.357238297886E+03   -0.53986E-05   -0.58152E-05  9008   0.549E-02
   1 F= -.35723830E+03 E0= -.35723830E+03  d E =-.514707E-14
  in kB      17.44515    17.37810    17.76672     0.17495    -0.33979    -0.07777
  external pressure =       17.53 kB  Pullay stress =        0.00 kB

S36 at 2 GPa, as DFT relaxed it:
P1; a 7.377, b 7.415, c 10.635, α 84.9, β 73.2, γ 67.9
K 0.247 0.921 0.766
K 0.165 0.433 0.951
Rb 0.658 0.935 0.975
Rb 0.758 0.426 0.733
Ag 0.067 0.804 0.362
Ag 0.368 0.399 0.342
Sn 0.413 0.862 0.368
Sn 0.941 0.499 0.352
Sn 0.315 0.409 0.595
Sn 0.809 0.929 0.596
Sn 0.603 0.435 0.110
Sn 0.084 0.954 0.124
F 0.473 0.989 0.500
F 0.704 0.746 0.246
F 0.520 0.349 0.969
F 0.622 0.834 0.735
F 0.844 0.154 0.052
F 0.898 0.018 0.733
F 0.353 0.560 0.725
F 0.650 0.579 0.467
F 0.938 0.352 0.205
F 0.402 0.725 0.075
F 0.400 0.095 0.249
F 0.246 0.074 0.985
F 0.793 0.527 0.974
F 0.066 0.792 0.989
F 0.988 0.262 0.464
F 0.018 0.638 0.651
F 0.573 0.202 0.653
F 0.166 0.281 0.737
Rb has 10 F at 2.77–3.16 Å; K has 7 F at 2.51–2.95 Å; Ag has 1 or 5 F at 2.44–3.73 Å; Sn has 3 or 4 F at 1.98–2.28 Å; Ag–Sn contacts of 2.61–2.67 Å.

VASP's OSZICAR for S36 at 2 GPa, and the stress from its OUTCAR, to which the script adds a correction for the finite basis (the Pulay stress):
       N       E                     dE             d eps       ncg     rms          rms(c)
DAV:   1    -0.359111761924E+03   -0.35911E+03   -0.30723E+01 16888   0.791E+01    0.804E+01
DAV:   2    -0.357225881074E+03    0.18859E+01   -0.74887E+00 17472   0.563E+01    0.527E+01
DAV:   3    -0.357433376564E+03   -0.20750E+00   -0.29585E+00 17984   0.192E+01    0.327E+00
DAV:   4    -0.357275366129E+03    0.15801E+00   -0.11416E+00 17528   0.183E+01    0.568E+00
DAV:   5    -0.357285760788E+03   -0.10395E-01   -0.14365E-01 18168   0.382E+00    0.345E+00
DAV:   6    -0.357289500832E+03   -0.37400E-02   -0.40757E-02 18512   0.149E+00    0.608E+00
DAV:   7    -0.357290213224E+03   -0.71239E-03   -0.17190E-02 18512   0.108E+00    0.381E+00
DAV:   8    -0.357290388357E+03   -0.17513E-03   -0.60562E-03 18512   0.480E-01    0.250E+00
DAV:   9    -0.357290410385E+03   -0.22028E-04   -0.30882E-03 18512   0.492E-01    0.814E-01
DAV:  10    -0.357290500723E+03   -0.90338E-04   -0.15059E-03 18512   0.243E-01    0.135E-01
DAV:  11    -0.357290582082E+03   -0.81359E-04   -0.90298E-04 18232   0.212E-01    0.990E-02
DAV:  12    -0.357290653785E+03   -0.71703E-04   -0.56212E-04 13640   0.124E-01    0.229E-02
DAV:  13    -0.357290700537E+03   -0.46751E-04   -0.35759E-04 13064   0.131E-01    0.123E-01
DAV:  14    -0.357290731267E+03   -0.30731E-04   -0.22586E-04 11792   0.800E-02    0.498E-02
DAV:  15    -0.357290745202E+03   -0.13934E-04   -0.14502E-04 11544   0.828E-02    0.234E-02
DAV:  16    -0.357290754170E+03   -0.89688E-05   -0.87636E-05 10960   0.533E-02
   1 F= -.35729075E+03 E0= -.35729075E+03  d E =-.929567E-14
  in kB      16.18619    16.22726    16.39807    -0.10054     0.04401    -0.02357
  external pressure =       16.27 kB  Pullay stress =        0.00 kB

P2 at 2 GPa, as DFT relaxed it:
P1; a 7.483, b 7.669, c 10.317, α 81.3, β 71.3, γ 61.5
K 0.216 0.063 0.111
K 0.214 0.573 0.084
Rb 0.773 0.940 0.897
Rb 0.795 0.438 0.917
Ag 0.380 0.406 0.468
Ag 0.619 0.581 0.535
Sn 0.021 0.752 0.499
Sn 0.644 0.628 0.269
Sn 0.381 0.855 0.729
Sn 0.989 0.241 0.489
Sn 0.627 0.147 0.266
Sn 0.356 0.378 0.735
F 0.056 0.013 0.369
F 0.841 0.647 0.092
F 0.097 0.068 0.818
F 0.265 0.108 0.535
F 0.433 0.793 0.915
F 0.430 0.669 0.178
F 0.955 0.978 0.619
F 0.517 0.947 0.242
F 0.498 0.056 0.730
F 0.756 0.873 0.441
F 0.910 0.946 0.160
F 0.205 0.328 0.922
F 0.862 0.671 0.682
F 0.594 0.331 0.803
F 0.557 0.243 0.086
F 0.136 0.332 0.306
F 0.810 0.329 0.187
F 0.198 0.667 0.827
Rb has 9 or 10 F at 2.64–3.21 Å; K has 8 F at 2.54–2.92 Å; Ag has 2 or 3 F at 2.73–3.13 Å; Sn has 4 F at 1.98–2.35 Å; Ag–Sn contacts of 2.65–2.69 Å.

VASP's OSZICAR for P2 at 2 GPa, and the stress from its OUTCAR, to which the script adds a correction for the finite basis (the Pulay stress):
       N       E                     dE             d eps       ncg     rms          rms(c)
DAV:   1    -0.357527449119E+03   -0.35753E+03   -0.14491E+01 17264   0.390E+01    0.794E+01
DAV:   2    -0.357186616330E+03    0.34083E+00   -0.23673E+00 17848   0.257E+01    0.527E+01
DAV:   3    -0.357255254862E+03   -0.68639E-01   -0.98760E-01 18480   0.963E+00    0.902E+00
DAV:   4    -0.357219573155E+03    0.35682E-01   -0.35001E-01 18432   0.933E+00    0.102E+01
DAV:   5    -0.357225504788E+03   -0.59316E-02   -0.88395E-02 18512   0.208E+00    0.360E+00
DAV:   6    -0.357226503911E+03   -0.99912E-03   -0.23127E-02 18512   0.182E+00    0.491E+00
DAV:   7    -0.357226498027E+03    0.58833E-05   -0.97524E-03 18512   0.752E-01    0.258E-01
DAV:   8    -0.357226335860E+03    0.16217E-03   -0.40255E-03 18512   0.761E-01    0.767E-01
DAV:   9    -0.357226477243E+03   -0.14138E-03   -0.22801E-03 18512   0.350E-01    0.829E-01
DAV:  10    -0.357226523512E+03   -0.46269E-04   -0.11361E-03 18336   0.260E-01    0.182E-01
DAV:  11    -0.357226589327E+03   -0.65816E-04   -0.63151E-04 17024   0.168E-01    0.773E-02
DAV:  12    -0.357226622483E+03   -0.33156E-04   -0.39758E-04 14048   0.125E-01    0.107E-01
DAV:  13    -0.357226655481E+03   -0.32998E-04   -0.25038E-04 12216   0.979E-02    0.112E-02
DAV:  14    -0.357226678565E+03   -0.23084E-04   -0.16164E-04 11272   0.798E-02    0.102E-02
DAV:  15    -0.357226691911E+03   -0.13346E-04   -0.10130E-04 10472   0.693E-02    0.174E-02
DAV:  16    -0.357226698284E+03   -0.63729E-05   -0.62954E-05  9344   0.563E-02
   1 F= -.35722670E+03 E0= -.35722670E+03  d E =-.202981E-57
  in kB      16.69669    16.33851    16.79406    -0.07548    -0.24087    -0.11562
  external pressure =       16.61 kB  Pullay stress =        0.00 kB

Ag3Sn at 2 GPa, as DFT relaxed it:
Pmmn (origin choice 1); a 4.675, b 6.072, c 5.117, α 90.0, β 90.0, γ 90.0
Ag 2a 0.500 0.500 0.675
Ag 4e 0.000 0.750 0.834
Sn 2b 0.000 0.500 0.330
Ag has 12 neighbours at 2.89–3.04 Å; Sn has 12 neighbours at 2.91–3.04 Å.

VASP's OSZICAR for Ag3Sn at 2 GPa, and the stress from its OUTCAR, to which the script adds a correction for the finite basis (the Pulay stress):
       N       E                     dE             d eps       ncg     rms          rms(c)
DAV:   1    -0.161154032769E+03   -0.16115E+03   -0.30312E+00 18608   0.200E+01    0.151E+00
DAV:   2    -0.161160884675E+03   -0.68519E-02   -0.29181E-01 21248   0.651E+00    0.107E+00
DAV:   3    -0.161160654658E+03    0.23002E-03   -0.30675E-02 18912   0.171E+00    0.301E-01
DAV:   4    -0.161161207310E+03   -0.55265E-03   -0.58723E-03 21072   0.963E-01    0.905E-02
DAV:   5    -0.161161202218E+03    0.50918E-05   -0.57292E-04 20088   0.244E-01    0.374E-02
DAV:   6    -0.161161191223E+03    0.10995E-04   -0.12874E-04 20320   0.140E-01    0.113E-02
DAV:   7    -0.161161177611E+03    0.13612E-04   -0.12023E-05 10624   0.388E-02    0.363E-03
DAV:   8    -0.161161174283E+03    0.33279E-05   -0.22327E-06  7928   0.363E-02    0.131E-03
DAV:   9    -0.161161174684E+03   -0.40139E-06   -0.11077E-06  7352   0.265E-02
   1 F= -.16116117E+03 E0= -.16115383E+03  d E =-.146936E-01
  in kB      27.55985    -1.22153    12.19686     0.00000     0.00000     0.00000
  external pressure =       12.85 kB  Pullay stress =        0.00 kB

SnF2 at 2 GPa, as DFT relaxed it:
Pbcn; a 7.133, b 4.930, c 5.240, α 90.0, β 90.0, γ 90.0
Sn 4c 0.000 0.253 0.250
F 8d 0.156 0.080 0.593
Sn has 4 F at 2.15–2.28 Å.

VASP's OSZICAR for SnF2 at 2 GPa, and the stress from its OUTCAR, to which the script adds a correction for the finite basis (the Pulay stress):
       N       E                     dE             d eps       ncg     rms          rms(c)
DAV:   1    -0.148925663479E+03   -0.14893E+03   -0.25261E+00  5072   0.315E+01    0.135E+00
DAV:   2    -0.148953655227E+03   -0.27992E-01   -0.33954E-01  5472   0.810E+00    0.953E-01
DAV:   3    -0.148973671632E+03   -0.20016E-01   -0.98016E-02  5472   0.483E+00    0.538E-01
DAV:   4    -0.148975280595E+03   -0.16090E-02   -0.21553E-02  5240   0.380E+00    0.377E-01
DAV:   5    -0.148975010277E+03    0.27032E-03   -0.11355E-02  4616   0.116E+00    0.180E-01
DAV:   6    -0.148974974081E+03    0.36197E-04   -0.19547E-03  5104   0.912E-01    0.395E-02
DAV:   7    -0.148974820332E+03    0.15375E-03   -0.56065E-04  4656   0.194E-01    0.225E-02
DAV:   8    -0.148974621205E+03    0.19913E-03   -0.13268E-04  4176   0.112E-01    0.581E-03
DAV:   9    -0.148974635496E+03   -0.14291E-04   -0.75915E-06  2480   0.486E-02    0.286E-03
DAV:  10    -0.148974645618E+03   -0.10121E-04   -0.22548E-06  2016   0.399E-02    0.112E-03
DAV:  11    -0.148974639730E+03    0.58879E-05   -0.17580E-06  2016   0.325E-02    0.702E-04
DAV:  12    -0.148974642102E+03   -0.23726E-05   -0.13408E-06  2016   0.304E-02
   1 F= -.14897464E+03 E0= -.14897464E+03  d E =-.171181E-14
  in kB      16.26180    15.77198    15.78660     0.00000    -0.00000     0.00000
  external pressure =       15.94 kB  Pullay stress =        0.00 kB

KSn2F5 at 2 GPa, as DFT relaxed it:
P1; a 7.071, b 9.302, c 12.154, α 90.4, β 90.9, γ 90.7
K 0.496 0.999 0.496
K 0.507 0.035 0.161
K 0.017 0.004 0.662
K 0.002 0.010 0.993
K 0.007 0.979 0.328
K 0.501 0.969 0.834
Sn 0.653 0.669 0.325
Sn 0.675 0.662 0.002
Sn 0.346 0.339 0.327
Sn 0.168 0.668 0.154
Sn 0.163 0.657 0.822
Sn 0.175 0.655 0.497
Sn 0.821 0.330 0.483
Sn 0.864 0.343 0.169
Sn 0.849 0.330 0.816
Sn 0.671 0.658 0.656
Sn 0.331 0.341 0.995
Sn 0.333 0.336 0.676
F 0.912 0.309 0.986
F 0.680 0.877 0.023
F 0.640 0.885 0.319
F 0.564 0.312 0.112
F 0.669 0.276 0.326
F 0.433 0.297 0.500
F 0.329 0.123 0.330
F 0.185 0.272 0.157
F 0.230 0.725 0.328
F 0.207 0.882 0.142
F 0.178 0.871 0.509
F 0.133 0.872 0.831
F 0.072 0.283 0.601
F 0.153 0.259 0.816
F 0.998 0.700 0.657
F 0.035 0.298 0.367
F 0.899 0.728 0.209
F 0.879 0.703 0.436
F 0.855 0.127 0.167
F 0.822 0.115 0.495
F 0.817 0.114 0.816
F 0.732 0.707 0.837
F 0.688 0.874 0.650
F 0.554 0.309 0.871
F 0.509 0.704 0.483
F 0.379 0.724 0.707
F 0.390 0.719 0.940
F 0.382 0.123 0.674
F 0.338 0.124 0.986
F 0.993 0.700 0.999
K has 7 to 10 F at 2.52–3.03 Å; Sn has 4 or 5 F at 2.01–2.42 Å.

VASP's OSZICAR for KSn2F5 at 2 GPa, and the stress from its OUTCAR, to which the script adds a correction for the finite basis (the Pulay stress):
       N       E                     dE             d eps       ncg     rms          rms(c)
DAV:   1    -0.551082004103E+03   -0.55108E+03   -0.93243E+00 11464   0.315E+01    0.217E+00
DAV:   2    -0.551304555768E+03   -0.22255E+00   -0.23167E+00 14376   0.117E+01    0.156E+00
DAV:   3    -0.551336122480E+03   -0.31567E-01   -0.19027E-01 15096   0.349E+00    0.110E+00
DAV:   4    -0.551359711756E+03   -0.23589E-01   -0.85894E-02 14992   0.204E+00    0.391E-01
DAV:   5    -0.551360826706E+03   -0.11149E-02   -0.18383E-02 14256   0.140E+00    0.128E-01
DAV:   6    -0.551360393204E+03    0.43350E-03   -0.30103E-03 14224   0.591E-01    0.928E-02
DAV:   7    -0.551359726836E+03    0.66637E-03   -0.72188E-04 12776   0.318E-01    0.426E-02
DAV:   8    -0.551359330965E+03    0.39587E-03   -0.19314E-04  9544   0.168E-01    0.151E-02
DAV:   9    -0.551359150671E+03    0.18029E-03   -0.68291E-05  7832   0.885E-02    0.578E-03
DAV:  10    -0.551359187297E+03   -0.36626E-04   -0.15378E-05  5472   0.633E-02    0.364E-03
DAV:  11    -0.551359185684E+03    0.16133E-05   -0.75757E-06  5376   0.492E-02
   1 F= -.55135919E+03 E0= -.55135919E+03  d E =-.984786E-23
  in kB      16.85731    16.56853    16.55896     0.24002     0.01156    -0.03199
  external pressure =       16.66 kB  Pullay stress =        0.00 kB

K2SnF6 at 2 GPa, as DFT relaxed it:
P-3m1; a 5.728, b 5.728, c 4.455, α 90.0, β 90.0, γ 120.0
K 2d 0.333 0.667 0.289
Sn 1a 0.000 0.000 0.000
F 6i 0.833 0.666 0.239
K has 12 F at 2.67–2.87 Å; Sn has 6 F at 1.97 Å.

VASP's OSZICAR for K2SnF6 at 2 GPa, and the stress from its OUTCAR, to which the script adds a correction for the finite basis (the Pulay stress):
       N       E                     dE             d eps       ncg     rms          rms(c)
DAV:   1    -0.847064674575E+02   -0.84706E+02   -0.16742E+00  3600   0.227E+01    0.171E+00
DAV:   2    -0.847014015223E+02    0.50659E-02   -0.73870E-02  3888   0.264E+00    0.130E+00
DAV:   3    -0.847002394822E+02    0.11620E-02   -0.13792E-02  4624   0.237E+00    0.335E-01
DAV:   4    -0.847003247799E+02   -0.85298E-04   -0.15104E-03  4272   0.606E-01    0.222E-01
DAV:   5    -0.847003570357E+02   -0.32256E-04   -0.10412E-04  4176   0.786E-02    0.654E-02
DAV:   6    -0.847003496239E+02    0.74118E-05   -0.20146E-05  4224   0.709E-02    0.208E-02
DAV:   7    -0.847003529038E+02   -0.32799E-05   -0.95596E-07  2112   0.316E-02    0.128E-02
DAV:   8    -0.847003493397E+02    0.35641E-05   -0.70758E-07  2128   0.125E-02    0.212E-03
DAV:   9    -0.847003492592E+02    0.80498E-07   -0.25156E-07  2112   0.936E-03
   1 F= -.84700349E+02 E0= -.84700349E+02  d E =-.793439E-19
  in kB      16.98777    16.98777    16.90653     0.00000    -0.00000    -0.00000
  external pressure =       16.96 kB  Pullay stress =        0.00 kB

Rb2SnF6 at 2 GPa, as DFT relaxed it:
P-3m1; a 5.902, b 5.902, c 4.616, α 90.0, β 90.0, γ 120.0
Rb 2d 0.667 0.333 0.291
Sn 1a 0.000 0.000 0.000
F 6i 0.677 0.839 0.233
Rb has 12 F at 2.81–2.99 Å; Sn has 6 F at 1.97 Å.

VASP's OSZICAR for Rb2SnF6 at 2 GPa, and the stress from its OUTCAR, to which the script adds a correction for the finite basis (the Pulay stress):
       N       E                     dE             d eps       ncg     rms          rms(c)
DAV:   1    -0.100264187286E+03   -0.10026E+03   -0.18576E+00  3384   0.212E+01    0.404E+01
DAV:   2    -0.100228390933E+03    0.35796E-01   -0.23189E-01  3600   0.981E+00    0.235E+01
DAV:   3    -0.100225973813E+03    0.24171E-02   -0.11820E-01  3684   0.412E+00    0.853E+00
DAV:   4    -0.100222015234E+03    0.39586E-02   -0.31994E-02  3520   0.291E+00    0.162E+00
DAV:   5    -0.100222824152E+03   -0.80892E-03   -0.37804E-03  3504   0.895E-01    0.277E+00
DAV:   6    -0.100222707886E+03    0.11627E-03   -0.27473E-03  3864   0.558E-01    0.138E+00
DAV:   7    -0.100222697107E+03    0.10779E-04   -0.33202E-04  3076   0.150E-01    0.690E-01
DAV:   8    -0.100222695496E+03    0.16109E-05   -0.72316E-05  3008   0.654E-02    0.315E-01
DAV:   9    -0.100222696898E+03   -0.14019E-05   -0.10203E-05  2108   0.328E-02
   1 F= -.10022270E+03 E0= -.10022270E+03  d E =-.139877E-31
  in kB      17.50794    17.50794    17.50922     0.00000    -0.00000     0.00000
  external pressure =       17.51 kB  Pullay stress =        0.00 kB
